# Excerpts of the DFT runs: USb3Ir2

Calculated with VASP (r²SCAN+rVV10).

USb3Ir2 is treated as an alloy, with no charges.

VASP, the last line of OSZICAR for every state that had DFT:
polymorph F1, state F1-1, 24 atoms: 1 F= -.10562908E+04 E0= -.10562554E+04  d E =-.709701E-01  mag=    -0.1105
    E0 / atoms = -1056.25540 / 24 = -44.01064 eV

VASP's OSZICAR for state F1-1:
CGA: 190    -0.105628191485E+04   -0.16864E-03   -0.16841E-03  6048   0.788E-03  -0.323E-04
CGA: 191    -0.105628224596E+04   -0.33111E-03   -0.33293E-03  6048   0.109E-02  -0.131E-04
CGA: 192    -0.105628240739E+04   -0.16143E-03   -0.16421E-03  6048   0.183E-02   0.195E-04
CGA: 193    -0.105628262834E+04   -0.22095E-03   -0.22585E-03  6048   0.110E-02   0.377E-04
CGA: 194    -0.105628300347E+04   -0.37514E-03   -0.37554E-03  6048   0.684E-03  -0.647E-05
CGA: 195    -0.105628320910E+04   -0.20563E-03   -0.20602E-03  6048   0.243E-02  -0.143E-04
CGA: 196    -0.105628342679E+04   -0.21768E-03   -0.21587E-03  6048   0.702E-03  -0.405E-05
CGA: 197    -0.105628372818E+04   -0.30139E-03   -0.29541E-03  6048   0.118E-02   0.372E-04
CGA: 198    -0.105628384744E+04   -0.11926E-03   -0.12094E-03  6048   0.136E-02   0.391E-05
CGA: 199    -0.105628419470E+04   -0.34726E-03   -0.34729E-03  6048   0.984E-03   0.437E-05
CGA: 200    -0.105628442795E+04   -0.23325E-03   -0.23321E-03  6048   0.150E-02  -0.195E-05
CGA: 201    -0.105628455566E+04   -0.12771E-03   -0.12638E-03  6048   0.102E-02  -0.182E-04
CGA: 202    -0.105628484469E+04   -0.28902E-03   -0.29192E-03  6048   0.917E-03  -0.572E-04
CGA: 203    -0.105628510203E+04   -0.25735E-03   -0.25587E-03  6048   0.286E-02   0.284E-04
CGA: 204    -0.105628537066E+04   -0.26863E-03   -0.27443E-03  6048   0.106E-02   0.366E-04
CGA: 205    -0.105628593154E+04   -0.56088E-03   -0.54993E-03  6048   0.132E-02   0.396E-04
SDA: 206    -0.105628610907E+04   -0.17753E-03   -0.17546E-03  6048   0.189E-02  -0.134E-04
CGA: 207    -0.105628621740E+04   -0.10833E-03   -0.10822E-03  6048   0.744E-03  -0.854E-05
CGA: 208    -0.105628649942E+04   -0.28201E-03   -0.28663E-03  6048   0.755E-03  -0.292E-04
CGA: 209    -0.105628688242E+04   -0.38300E-03   -0.38025E-03  6048   0.630E-03   0.985E-05
CGA: 210    -0.105628711924E+04   -0.23682E-03   -0.23607E-03  6048   0.223E-02   0.787E-05
CGA: 211    -0.105628730129E+04   -0.18205E-03   -0.18209E-03  6048   0.578E-03   0.169E-04
CGA: 212    -0.105628753893E+04   -0.23765E-03   -0.23997E-03  6048   0.630E-03  -0.156E-04
CGA: 213    -0.105628776282E+04   -0.22388E-03   -0.22667E-03  6048   0.902E-03  -0.300E-04
CGA: 214    -0.105628785453E+04   -0.91714E-04   -0.92703E-04  6048   0.917E-03   0.319E-05
CGA: 215    -0.105628797999E+04   -0.12546E-03   -0.12843E-03  6048   0.386E-03   0.225E-04
CGA: 216    -0.105628817835E+04   -0.19836E-03   -0.20215E-03  6048   0.445E-03  -0.148E-04
CGA: 217    -0.105628826831E+04   -0.89959E-04   -0.89459E-04  6048   0.110E-02  -0.700E-05
CGA: 218    -0.105628839452E+04   -0.12621E-03   -0.12516E-03  6048   0.341E-03  -0.798E-05
CGA: 219    -0.105628857351E+04   -0.17900E-03   -0.17270E-03  6048   0.629E-03   0.251E-04
CGA: 220    -0.105628863300E+04   -0.59481E-04   -0.60241E-04  6048   0.527E-03   0.310E-05
CGA: 221    -0.105628881745E+04   -0.18446E-03   -0.18458E-03  6048   0.489E-03  -0.145E-05
CGA: 222    -0.105628890338E+04   -0.85924E-04   -0.86070E-04  6048   0.885E-03   0.104E-05
CGA: 223    -0.105628900961E+04   -0.10624E-03   -0.10659E-03  6048   0.302E-03   0.306E-05
CGA: 224    -0.105628909508E+04   -0.85465E-04   -0.85554E-04  6048   0.572E-03  -0.257E-05
CGA: 225    -0.105628915569E+04   -0.60612E-04   -0.61322E-04  6048   0.469E-03   0.585E-05
CGA: 226    -0.105628925164E+04   -0.95952E-04   -0.96622E-04  6048   0.238E-03   0.197E-04
CGA: 227    -0.105628930832E+04   -0.56678E-04   -0.56640E-04  6048   0.603E-03  -0.615E-05
CGA: 228    -0.105628937438E+04   -0.66057E-04   -0.64526E-04  6048   0.213E-03  -0.123E-04
CGA: 229    -0.105628949404E+04   -0.11966E-03   -0.11740E-03  6048   0.214E-03   0.662E-05
CGA: 230    -0.105628954082E+04   -0.46782E-04   -0.46949E-04  6048   0.636E-03   0.394E-05
CGA: 231    -0.105628963466E+04   -0.93831E-04   -0.94689E-04  6048   0.213E-03   0.807E-05
CGA: 232    -0.105628974395E+04   -0.10930E-03   -0.11372E-03  6048   0.217E-03  -0.155E-04
CGA: 233    -0.105628980826E+04   -0.64304E-04   -0.64370E-04  6048   0.787E-03  -0.129E-05
CGA: 234    -0.105628988496E+04   -0.76709E-04   -0.76989E-04  6048   0.199E-03   0.163E-05
CGA: 235    -0.105628996242E+04   -0.77456E-04   -0.75300E-04  6048   0.355E-03   0.178E-04
CGA: 236    -0.105629000316E+04   -0.40737E-04   -0.40902E-04  6048   0.354E-03   0.716E-06
CGA: 237    -0.105629008737E+04   -0.84208E-04   -0.83989E-04  6048   0.283E-03  -0.137E-04
CGA: 238    -0.105629014411E+04   -0.56748E-04   -0.56640E-04  6048   0.459E-03  -0.274E-05
CGA: 239    -0.105629019101E+04   -0.46897E-04   -0.46912E-04  6048   0.268E-03  -0.519E-06
CGA: 240    -0.105629029185E+04   -0.10084E-03   -0.10221E-03  6048   0.438E-03  -0.925E-05
CGA: 241    -0.105629033251E+04   -0.40660E-04   -0.40546E-04  6048   0.371E-03  -0.379E-06
CGA: 242    -0.105629044500E+04   -0.11249E-03   -0.11217E-03  6048   0.262E-03   0.454E-05
CGA: 243    -0.105629049151E+04   -0.46512E-04   -0.46044E-04  6048   0.566E-03  -0.703E-05
CGA: 244    -0.105629058112E+04   -0.89614E-04   -0.88120E-04  6048   0.221E-03  -0.205E-04
CGA: 245    -0.105629066278E+04   -0.81658E-04   -0.81308E-04  6048   0.540E-03   0.230E-05
CGA: 246    -0.105629071267E+04   -0.49893E-04   -0.49947E-04  6048   0.341E-03   0.369E-06
SDA: 247    -0.105629080935E+04   -0.96676E-04   -0.96807E-04  6048   0.349E-03  -0.234E-05
CGA: 248    -0.105629084233E+04   -0.32982E-04   -0.33705E-04  6048   0.311E-03   0.437E-05
   1 F= -.10562908E+04 E0= -.10562554E+04  d E =-.709701E-01  mag=    -0.1105

VASP's OUTCAR for state F1-1, positions and forces, with the atoms in the order Sb Sb Sb Sb Sb Sb Sb Sb Sb Sb Sb Sb Ir Ir Ir Ir Ir Ir Ir Ir U U U U:
 POSITION                                       TOTAL-FORCE (eV/Angst)
 -----------------------------------------------------------------------------------
     -1.98975      2.61390     -6.00364         0.007354     -0.020962     -0.006881
    -10.01947      3.28210     -2.40478        -0.000322     -0.006273     -0.003209
     -7.78126      3.28375     -4.98269        -0.000270     -0.008910     -0.003742
    -11.22074      5.35229     -4.97536        -0.007460      0.008555      0.012501
     -6.63229      2.61072     -1.38340        -0.007460     -0.008555      0.012501
    -10.09725      7.30277     -2.41276        -0.034625     -0.003749     -0.006163
     -5.50580      0.66024     -6.00472        -0.034625      0.003749     -0.006163
     -7.70331      7.30215     -4.97650         0.039961      0.000802      0.008367
     -6.58121      5.34910     -2.41168         0.007354      0.020962     -0.006881
     -3.19281      4.67925     -1.39073        -0.000270      0.008910     -0.003742
     -5.42801      4.68091     -5.99673        -0.000322      0.006273     -0.003209
     -3.11486      0.66086     -1.38454         0.039961     -0.000802      0.008367
    -11.40310      6.74774     -0.10638        -0.003353     -0.002786      0.004261
     -6.39764      6.74997     -0.09880        -0.011956     -0.015549     -0.008137
     -4.30995      5.59198     -3.69268        -0.009870      0.048946     -0.009346
     -8.90140      2.37103     -0.10073        -0.009870     -0.048946     -0.009346
     -1.80619      1.21304     -3.69076        -0.011956      0.015549     -0.008137
     -6.81164      1.21527     -3.69834        -0.003353      0.002786      0.004261
     -4.31284      2.64866     -0.10204         0.010679      0.003860     -0.000810
     -8.90129      5.31434     -3.69400         0.010679     -0.003860     -0.000810
     -8.89961      0.00180     -5.49411        -0.005061     -0.003449      0.014912
     -4.31258      2.66168     -3.69375         0.014924     -0.021774     -0.001753
     -8.90404      5.30132     -0.10179         0.014924      0.021774     -0.001753
    -13.49107      7.96121     -1.90215        -0.005061      0.003449      0.014912
 -----------------------------------------------------------------------------------
    total drift:                               -0.000022     -0.000000     -0.002216
